# Thermal expansion and heat capacity: Ge2Bi3Sb3F32, polymorph S6

The nominal charges in Ge2Bi3Sb3F32 are Ge +4, Bi +3, Sb +5 and F -1.

The phonons here are calculated in the learned interatomic potential that was used for the structure search.

## Polymorph S6

The structure (P1, 40 atoms) was taken from DFT and relaxed again in the learned potential, since phonons need a structure at rest in the forces that are used. Its volume went from 14.595 to 14.864 Å³ per atom, a change of 1.8%, and the furthest that an atom moved within the cell was 0.350 Å. The conventional cell is then a = 8.121, b = 8.759 and c = 9.286 Å, with α = 84.3°, β = 68.4° and γ = 75.5°.

The force constants come from moving each of the 40 atoms of the primitive cell by ±0.02 Å along three axes, in a supercell of 2520 atoms whose shortest repeat is 36.5 Å. On a mesh of 8×8×8 wave vectors, which avoids Γ, the frequencies reach 23.71 THz and average 9.04 THz. As interpolated, the lowest is imaginary, at 0.19i THz, and the 0.01% of the modes that are imaginary or under 0.1 THz are left out of every sum.

The softest interpolated modes were calculated again in supercells that hold their wave vectors, which are given in the conventional cell's reciprocal axes.

| q | Atoms in the supercell | Lowest mode as interpolated (THz) | Calculated directly (THz) |
| --- | --- | --- | --- |
| (−1/13, 2/13, −1/13) | 520 | 0.25i | 0.22 |
| (1/8, −1/8, 1/8) | 320 | 0.20i | 0.27 |

The harmonic modes give the following.

| T (K) | Heat capacity at a fixed cell (J/(K mol of atoms)) | Vibrational entropy (J/(K mol of atoms)) |
| --- | --- | --- |
| 50 | 5.28 | 3.63 |
| 100 | 10.49 | 8.98 |
| 150 | 14.27 | 13.99 |
| 200 | 16.96 | 18.48 |
| 250 | 18.88 | 22.48 |
| 300 | 20.24 | 26.05 |
| 350 | 21.23 | 29.25 |
| 400 | 21.95 | 32.14 |
| 450 | 22.49 | 34.75 |
| 500 | 22.90 | 37.15 |
| 600 | 23.47 | 41.38 |
| 700 | 23.84 | 45.02 |
| 800 | 24.08 | 48.22 |
| 900 | 24.26 | 51.07 |
| 1000 | 24.38 | 53.63 |

As a test, six supercells were drawn from the harmonic phonons' own distribution of displacements, with zero-point motion. This is the rms force that the harmonic constants miss in them, as a share of the whole, at the first of 100, 300 and 600 K where it passes 40%. The test's supercell is smaller than the phonons', and has harmonic constants of its own. A large share need not shift an element's mean frequency much.

| T (K) | All atoms of S6 | F | Ge | Sb | Bi |
| --- | --- | --- | --- | --- | --- |
| 300 | 45% | 49% | 34% | 36% | 48% |

Polymorph S6's thermal expansion couldn't be calculated. To first order, warming to 300 K would strain it by 1.2% in the mean and 7.0% along one direction, and that theory is used only up to 1.7% and 3%. On the 8×8×8 mesh that gives the expansion, which can miss softer modes between its points, its lowest interpolated branch reaches 0.19i THz, and so soft a branch can make the strains from warming far too large. For these phonons DFT's structure of S6 was relaxed afresh in the learned potential, which changed it by 1.8% in volume and up to 0.35 Å in an atom's place. The phonons are those of the result, which can differ from the search's structure too. With the force constants interpolated between the supercell's own wave vectors, S6 has imaginary modes down to 0.25i THz, which are left out of any sum that meets them. At q = (−1/13, 2/13, −1/13) in the conventional cell's reciprocal axes, interpolation gives 0.25i THz, and a supercell that holds that wave vector gives 0.22 THz. So that mode is an artefact of the interpolation. In S6 45% of the rms force at 300 K isn't harmonic, so its values at that temperature and above are rough. No separate long-range electric term is added to the phonons, so the splitting of longitudinal from transverse optical modes is missing at Γ and rough near it. Values above room temperature assume that the phase survives.
